# The filling of voids for S1: Ba5VSe4N2

Its self-consistent runs, the preliminary ones and those for corrections included. Energies and band edges depend on the cutoff and k-points, and different programs and functionals share no zero
| Program | Functional | Cutoff (eV) | Cell | Å³/atom | k-points | Energy (eV) | Pressure (GPa) | Largest force (eV/Å) |
| --- | --- | --- | --- | --- | --- | --- | --- | --- |
| VASP | r2scan+rvv10 (spin) | 500 | Ba10V2N4Se8Li2 | 28.806 | 4 | −507.79088 |  | 0.8493 |
| VASP | r2scan+rvv10 (spin) | 600 | Ba10V2N4Se8Li2 | 28.830 | 13 | −508.29768 | 0.002 | 0.0095 |
| VASP | r2scan+rvv10 (spin) | 600 | Ba10V2N4Se8Li2 | 28.830 | 13 | −508.29766 | 0.002 | 0.0087 |
| VASP | r2scan+rvv10 | 600 | Ba10V2N4Se8Li2 | 28.830 | 26 | −508.23589 | −0.050 | 0.1815 |
| VASP | r2scan+rvv10 | 600 | Ba10V2N4Se8Li2 | 28.830 | 13 | −508.23581 | −0.050 | 0.1820 |
| VASP | r2scan+rvv10 | 600 | Ba10V2N4Se8Li2 | 28.863 | 13 | −508.24689 | −0.003 | 0.0103 |
| VASP | r2scan+rvv10 (spin) | 500 | Ba1Se1 | 36.534 | 8 | −46.29501 |  | 0.0000 |
| VASP | r2scan+rvv10 | 600 | Ba1Se1 | 36.180 | 8 | −46.29848 | −0.009 | 0.0000 |
| VASP | r2scan+rvv10 | 600 | Ba1Se1 | 36.180 | 20 | −46.30319 | −0.024 | 0.0000 |
| VASP | r2scan+rvv10 (spin) | 500 | V6N3 | 10.395 | 13 | −131.99504 |  | 0.1354 |
| VASP | r2scan+rvv10 | 600 | V6N3 | 10.278 | 18 | −132.08112 | 0.012 | 0.0158 |
| VASP | r2scan+rvv10 (spin) | 500 | V6N3 | 10.278 | 44 | −131.97020 |  | 0.0894 |
| VASP | r2scan+rvv10 | 500 | V6N3 | 10.278 | 44 | −131.97019 |  | 0.0892 |
| VASP | r2scan+rvv10 (spin) | 500 | V6N3 | 10.278 | 44 | −131.97019 |  | 0.0879 |
| VASP | r2scan+rvv10 (spin) | 500 | V6N3 | 10.278 | 100 | −131.97017 |  | 0.0893 |
| VASP | r2scan+rvv10 | 600 | V6N3 | 10.278 | 70 | −132.09812 | 0.024 | 0.0546 |
| VASP | r2scan+rvv10 (spin) | 500 | Ba8V4N12 | 18.738 | 7 | −422.29680 |  | 0.2731 |
| VASP | r2scan+rvv10 | 600 | Ba8V4N12 | 18.215 | 6 | −422.48759 | 0.034 | 0.0255 |
| VASP | r2scan+rvv10 | 600 | Ba8V4N12 | 18.215 | 15 | −422.50160 | 0.044 | 0.0200 |
| VASP | r2scan+rvv10 (spin) | 500 | Li14V2N8 | 9.062 | 8 | −182.73970 |  | 0.1623 |
| VASP | r2scan+rvv10 | 600 | Li14V2N8 | 9.035 | 7 | −182.85741 | 0.012 | 0.0044 |
| VASP | r2scan+rvv10 | 600 | Li14V2N8 | 9.035 | 18 | −182.85854 | 0.007 | 0.0041 |
| VASP | r2scan+rvv10 | 600 | Ba10V2N4Se8Li2 | 28.863 | 13 | −508.24688 | 0.003 | 0.0120 |
